# More states and competing phases in DFT: Ca3Cr2Ga2O3F18

DFT here is VASP in r²SCAN+rVV10.

CaCrF6, as DFT relaxed it:
R-3; a 5.080, b 5.080, c 14.266, α 90.0, β 90.0, γ 120.0
Ca 3b 0.333 0.667 0.167
Cr 3a 0.000 0.000 0.000
F 18f 0.673 0.628 0.259
Ca has 6 F at 2.26 Å; Cr has 6 F at 1.82 Å.

The relaxation of CaCrF6 on the coarser k-mesh, printed by the script:
step  energy/eV  volume/Å³  force/(eV/Å)  pressure/GPa  cycles
   1   -71.7974    115.459        0.0889        -1.617      20
   2  -71.80991    113.163          0.09        -1.505      13
   3  -71.83194    107.721          0.08        -0.749      13
   4  -71.83464    105.797        0.0167         0.266      12
   5  -71.83486    106.387        0.0007          0.26      10
   6  -71.81771    111.642        0.0695        -1.385      14
   7   -71.8338    107.513        0.0051        -0.249      13
   8  -71.83448    106.968         0.001        -0.122      12
   9  -71.83478    106.294        0.0023          0.03      12

VASP's OSZICAR for CaCrF6, on the final 6×6×5 k-mesh:
       N       E                     dE             d eps       ncg     rms          rms(c)
DAV:   1     0.141129608133E+04    0.14113E+04   -0.34018E+04 17556   0.192E+03
DAV:   2     0.134773575658E+03   -0.12765E+04   -0.11978E+04 22300   0.105E+03
DAV:   3    -0.984702950341E+02   -0.23324E+03   -0.22516E+03 27968   0.419E+02
DAV:   4    -0.112076144846E+03   -0.13606E+02   -0.13451E+02 27352   0.129E+02
DAV:   5    -0.112671516025E+03   -0.59537E+00   -0.58472E+00 25252   0.251E+01
DAV:   6    -0.112727492273E+03   -0.55976E-01   -0.55379E-01 25982   0.743E+00    0.280E+01
DAV:   7    -0.745468616137E+02    0.38181E+02   -0.20014E+01 22912   0.754E+01    0.165E+01
DAV:   8    -0.722691291212E+02    0.22777E+01   -0.17715E+01 27808   0.765E+01    0.153E+01
DAV:   9    -0.718293982256E+02    0.43973E+00   -0.17372E+00 26382   0.424E+01    0.122E+01
DAV:  10    -0.721151478266E+02   -0.28575E+00   -0.94489E-01 27784   0.253E+01    0.910E+00
DAV:  11    -0.718655153902E+02    0.24963E+00   -0.50124E-01 25882   0.184E+01    0.332E+00
DAV:  12    -0.718378754888E+02    0.27640E-01   -0.19211E-01 27916   0.122E+01    0.964E-01
DAV:  13    -0.718359173402E+02    0.19581E-02   -0.42384E-02 27796   0.442E+00    0.451E-01
DAV:  14    -0.718360421447E+02   -0.12480E-03   -0.73986E-03 28268   0.170E+00    0.272E-01
DAV:  15    -0.718365373811E+02   -0.49524E-03   -0.68975E-04 27366   0.334E-01    0.199E-01
DAV:  16    -0.718363992174E+02    0.13816E-03   -0.48364E-04 27374   0.644E-01    0.676E-02
DAV:  17    -0.718364023921E+02   -0.31747E-05   -0.43320E-05 25670   0.784E-02    0.434E-02
DAV:  18    -0.718364066335E+02   -0.42414E-05   -0.15601E-05 15376   0.637E-02    0.683E-03
DAV:  19    -0.718364070211E+02   -0.38753E-06   -0.18789E-06  9814   0.291E-02
   1 F= -.71836407E+02 E0= -.71836407E+02  d E =-.178989E-11  mag=     2.0000

O, as DFT relaxed it:
C2/m; a 5.628, b 3.272, c 4.215, α 90.0, β 121.6, γ 90.0
O 4i 0.521 0.500 0.156
O–O contacts of 1.21 Å.

The relaxation of O on the coarser k-mesh, printed by the script:
step  energy/eV  volume/Å³  force/(eV/Å)  pressure/GPa  cycles
   1    -11.602     37.096        1.6861          -3.3      19
   2   -11.6032     36.359        1.6812        -3.323      12
   3   -11.6108     32.084        1.4125         -2.62      13
   4  -11.61164     31.813        1.3278         3.004      12
   5  -11.62405     36.474        0.3525        -0.935      14
   6  -11.62739     34.811        0.1658        -0.515      12
   7  -11.62689     31.366        0.0635          0.44      13
   8  -11.63092     33.064        0.2554        -0.515      13
   9  -11.63252     32.194          0.31        -0.506      11
  10  -11.63317      32.34        0.2846         0.635      12
  11  -11.63546     32.888        0.1296        -0.302      12
  12  -11.63578     32.996        0.1049        -0.259      11
  13  -11.63597     33.188        0.0408        -0.013      12
  14  -11.63599     33.132        0.0681        -0.212      12
  15  -11.63602     33.067        0.0033        -0.077      12

VASP's OSZICAR for O, on the final 13×12×9 k-mesh:
       N       E                     dE             d eps       ncg     rms          rms(c)
DAV:   1     0.924235187546E+02    0.92424E+02   -0.59968E+03 53452   0.733E+02
DAV:   2    -0.907791549631E+01   -0.10150E+03   -0.86574E+02 66642   0.289E+02
DAV:   3    -0.157691580353E+02   -0.66912E+01   -0.65895E+01 77135   0.691E+01
DAV:   4    -0.158821616989E+02   -0.11300E+00   -0.11291E+00 70098   0.115E+01
DAV:   5    -0.158847937027E+02   -0.26320E-02   -0.26316E-02 74327   0.192E+00
DAV:   6    -0.158848735420E+02   -0.79839E-04   -0.79832E-04 71868   0.349E-01    0.607E+00
DAV:   7    -0.115517171239E+02    0.43332E+01   -0.76151E-01 62070   0.124E+01    0.411E+00
DAV:   8    -0.116418191329E+02   -0.90102E-01   -0.29687E-01 72993   0.553E+00    0.193E+00
DAV:   9    -0.116138669820E+02    0.27952E-01   -0.87754E-02 82262   0.281E+00    0.983E-01
DAV:  10    -0.116348087841E+02   -0.20942E-01   -0.29323E-02 63256   0.196E+00    0.320E-01
DAV:  11    -0.116356508221E+02   -0.84204E-03   -0.21245E-03 70067   0.524E-01    0.127E-01
DAV:  12    -0.116357506184E+02   -0.99796E-04   -0.32597E-04 62289   0.226E-01    0.687E-02
DAV:  13    -0.116358714025E+02   -0.12078E-03   -0.10593E-04 60684   0.107E-01    0.123E-02
DAV:  14    -0.116358758479E+02   -0.44454E-05   -0.63748E-06 76452   0.201E-02    0.783E-03
DAV:  15    -0.116358775286E+02   -0.16807E-05   -0.58867E-06 61994   0.245E-02    0.395E-03
DAV:  16    -0.116358774535E+02    0.75158E-07   -0.82432E-07 63200   0.829E-03
   1 F= -.11635877E+02 E0= -.11635877E+02  d E =-.857000E-19  mag=     2.0000

Ca2CrF8, as DFT relaxed it:
C2/m; a 9.380, b 7.124, c 4.460, α 90.0, β 109.8, γ 90.0
Ca 4i 0.841 0.500 0.140
Cr 2c 0.000 0.000 0.500
F 8j 0.873 0.179 0.243
F 4i 0.093 0.500 0.309
F 4i 0.618 0.500 0.263
Ca has 8 F at 2.23–2.50 Å; Cr has 6 F at 1.77–1.85 Å.

The relaxation of Ca2CrF8 on the coarser k-mesh, printed by the script:
step   energy/eV  volume/Å³  force/(eV/Å)  pressure/GPa  cycles
   1  -102.03782    142.934        0.1788        -1.887      21
   2  -102.05159    140.094        0.1803        -0.376      13
   3  -102.05793    140.156        0.0438         -0.02      13
   4  -102.05836    140.188         0.014         0.049      13

VASP's OSZICAR for Ca2CrF8, on the final 6×4×4 k-mesh:
       N       E                     dE             d eps       ncg     rms          rms(c)
DAV:   1     0.222058137755E+04    0.22206E+04   -0.45181E+04  8970   0.194E+03
DAV:   2     0.271625501746E+03   -0.19490E+04   -0.18610E+04 12454   0.109E+03
DAV:   3    -0.122955870841E+03   -0.39458E+03   -0.37851E+03 16002   0.473E+02
DAV:   4    -0.155430327981E+03   -0.32474E+02   -0.32010E+02 16536   0.173E+02
DAV:   5    -0.156905223993E+03   -0.14749E+01   -0.14404E+01 15360   0.326E+01
DAV:   6    -0.157031309048E+03   -0.12609E+00   -0.12333E+00 16144   0.978E+00    0.329E+01
DAV:   7    -0.105811755001E+03    0.51220E+02   -0.30421E+01 14032   0.736E+01    0.183E+01
DAV:   8    -0.102130968868E+03    0.36808E+01   -0.17757E+01 15760   0.586E+01    0.152E+01
DAV:   9    -0.102119746196E+03    0.11223E-01   -0.14516E+00 14677   0.224E+01    0.129E+01
DAV:  10    -0.102187157046E+03   -0.67411E-01   -0.14178E+00 15568   0.169E+01    0.802E+00
DAV:  11    -0.102048791673E+03    0.13837E+00   -0.71795E-01 14480   0.241E+01    0.217E+00
DAV:  12    -0.102058994227E+03   -0.10203E-01   -0.79706E-02 16028   0.419E+00    0.650E-01
DAV:  13    -0.102057332237E+03    0.16620E-02   -0.10457E-02 14535   0.126E+00    0.323E-01
DAV:  14    -0.102058089346E+03   -0.75711E-03   -0.40697E-03 15230   0.115E+00    0.171E-01
DAV:  15    -0.102058062816E+03    0.26531E-04   -0.11601E-03 15316   0.770E-01    0.991E-02
DAV:  16    -0.102058090645E+03   -0.27830E-04   -0.32371E-04 15126   0.351E-01    0.519E-02
DAV:  17    -0.102058071434E+03    0.19211E-04   -0.11007E-04 15129   0.172E-01    0.230E-02
DAV:  18    -0.102058073080E+03   -0.16462E-05   -0.25457E-05 13214   0.717E-02
   1 F= -.10205807E+03 E0= -.10205807E+03  d E =-.701033E-23  mag=     2.0000

Ca2GaF7, as DFT relaxed it:
Pnma; a 7.723, b 7.035, c 9.629, α 90.0, β 90.0, γ 90.0
Ca 4c 0.190 0.750 0.895
Ca 4c 0.879 0.750 0.257
Ga 4c 0.681 0.750 0.944
F 8d 0.381 0.066 0.191
F 8d 0.253 0.069 0.920
F 4c 0.878 0.250 0.872
F 4c 0.547 0.250 0.987
F 4c 0.597 0.250 0.368
Ca has 7 F at 2.23–2.41 Å; Ga has 6 F at 1.86–1.90 Å.

The relaxation of Ca2GaF7 on the coarser k-mesh, printed by the script:
step   energy/eV  volume/Å³  force/(eV/Å)  pressure/GPa  cycles
   1  -365.57391    532.885        0.0812        -0.958      20
   2  -365.59262    522.297        0.0806         0.956      13
   3  -365.60757     525.94        0.0185        -1.066      14
   4   -365.6042    523.131         0.026         0.299      14

VASP's OSZICAR for Ca2GaF7, on the final 4×3×3 k-mesh:
       N       E                     dE             d eps       ncg     rms          rms(c)
DAV:   1    -0.365607593141E+03   -0.36561E+03   -0.80540E+00  6848   0.186E+01    0.254E+00
DAV:   2    -0.365605515392E+03    0.20777E-02   -0.87388E-01  7432   0.682E+00    0.284E+00
DAV:   3    -0.365614745393E+03   -0.92300E-02   -0.11118E-01  9232   0.129E+00    0.294E+00
DAV:   4    -0.365612699833E+03    0.20456E-02   -0.18009E-02  9336   0.539E-01    0.223E+00
DAV:   5    -0.365607305892E+03    0.53939E-02   -0.16278E-02  8760   0.524E-01    0.329E-01
DAV:   6    -0.365607279513E+03    0.26380E-04   -0.37540E-03  9584   0.228E-01    0.302E-01
DAV:   7    -0.365607933773E+03   -0.65426E-03   -0.11698E-03  8568   0.168E-01    0.299E-01
DAV:   8    -0.365608155440E+03   -0.22167E-03   -0.47346E-04  8856   0.108E-01    0.404E-01
DAV:   9    -0.365607245235E+03    0.91020E-03   -0.90649E-04  7920   0.170E-01    0.128E-01
DAV:  10    -0.365607073990E+03    0.17125E-03   -0.12247E-04  6904   0.553E-02    0.678E-02
DAV:  11    -0.365607064193E+03    0.97971E-05   -0.19634E-05  4720   0.315E-02
   1 F= -.36560706E+03 E0= -.36560706E+03  d E =-.541952E-29

CrGaF6, as DFT relaxed it:
R-3; a 4.853, b 4.853, c 13.220, α 90.0, β 90.0, γ 120.0
Cr 3a 0.000 0.000 0.000
Ga 3b 0.333 0.667 0.167
F 18f 0.303 0.335 0.084
Cr has 6 F at 1.91 Å; Ga has 6 F at 1.89 Å.

The relaxation of CrGaF6 on the coarser k-mesh, printed by the script:
step  energy/eV  volume/Å³  force/(eV/Å)  pressure/GPa  cycles
   1  -68.49174     93.758        0.0248        -1.515      24
   2  -68.50591     91.892        0.0312         -0.93      14
   3   -68.5173     89.224        0.0088          0.15      14
   4  -68.51787     89.866        0.0047         0.016      14

VASP's OSZICAR for CrGaF6, on the final 7×6×5 k-mesh:
       N       E                     dE             d eps       ncg     rms          rms(c)
DAV:   1     0.134415209432E+04    0.13442E+04   -0.38951E+04 25776   0.228E+03
DAV:   2     0.110576406866E+03   -0.12336E+04   -0.11323E+04 29984   0.110E+03
DAV:   3    -0.899569889582E+02   -0.20053E+03   -0.19563E+03 36264   0.434E+02
DAV:   4    -0.100075123852E+03   -0.10118E+02   -0.99437E+01 34696   0.105E+02
DAV:   5    -0.100453959037E+03   -0.37884E+00   -0.37436E+00 29432   0.206E+01
DAV:   6    -0.100511649510E+03   -0.57690E-01   -0.57628E-01 37648   0.951E+00    0.256E+01
DAV:   7    -0.685392095892E+02    0.31972E+02   -0.56207E+01 32696   0.774E+01    0.130E+01
DAV:   8    -0.683985477333E+02    0.14066E+00   -0.34647E+00 38776   0.260E+01    0.941E+00
DAV:   9    -0.684229884499E+02   -0.24441E-01   -0.88900E-01 38784   0.130E+01    0.627E+00
DAV:  10    -0.685048185546E+02   -0.81830E-01   -0.45784E-01 35320   0.113E+01    0.190E+00
DAV:  11    -0.685214817949E+02   -0.16663E-01   -0.57455E-02 34936   0.345E+00    0.763E-01
DAV:  12    -0.685173614080E+02    0.41204E-02   -0.27023E-02 35400   0.328E+00    0.499E-01
DAV:  13    -0.685182349109E+02   -0.87350E-03   -0.19420E-03 37640   0.618E-01    0.430E-01
DAV:  14    -0.685180835353E+02    0.15138E-03   -0.83694E-04 34648   0.635E-01    0.151E-01
DAV:  15    -0.685180439885E+02    0.39547E-04   -0.23900E-04 35424   0.429E-01    0.639E-02
DAV:  16    -0.685179875462E+02    0.56442E-04   -0.54093E-05 36456   0.152E-01    0.261E-02
DAV:  17    -0.685179932683E+02   -0.57221E-05   -0.13036E-05 25640   0.540E-02    0.939E-03
DAV:  18    -0.685180076461E+02   -0.14378E-04   -0.42714E-06 19664   0.315E-02    0.763E-03
DAV:  19    -0.685180022289E+02    0.54172E-05   -0.14110E-06 18080   0.311E-02    0.234E-03
DAV:  20    -0.685180016942E+02    0.53466E-06   -0.78714E-07 17048   0.149E-02
   1 F= -.68518002E+02 E0= -.68518002E+02  d E =-.369832E-35  mag=     3.0000

GaF3, as DFT relaxed it:
R-3c; a 4.852, b 4.852, c 13.159, α 90.0, β 90.0, γ 120.0
Ga 6b 0.000 0.000 0.500
F 18e 0.700 0.667 0.417
Ga has 6 F at 1.89 Å.

The relaxation of GaF3 on the coarser k-mesh, printed by the script:
step  energy/eV  volume/Å³  force/(eV/Å)  pressure/GPa  cycles
   1  -62.15628      92.11        0.0524        -0.194      11
   2  -62.16608     90.277        0.0422         0.372      11
   3   -62.1701     89.157        0.0134        -0.202      12
   4  -62.16992      89.44        0.0018        -0.127      12

VASP's OSZICAR for GaF3, on the final 6×6×5 k-mesh:
       N       E                     dE             d eps       ncg     rms          rms(c)
DAV:   1    -0.621725364781E+02   -0.62173E+02   -0.14736E+00  6208   0.167E+01    0.180E+00
DAV:   2    -0.621708219842E+02    0.17145E-02   -0.14297E-01  8208   0.522E+00    0.172E+00
DAV:   3    -0.621716371236E+02   -0.81514E-03   -0.13231E-02  8912   0.114E+00    0.116E+00
DAV:   4    -0.621705368519E+02    0.11003E-02   -0.21821E-03  7888   0.716E-01    0.250E-01
DAV:   5    -0.621701788886E+02    0.35796E-03   -0.26773E-04  7296   0.281E-01    0.110E-01
DAV:   6    -0.621696964248E+02    0.48246E-03   -0.15648E-04  8448   0.184E-01    0.128E-01
DAV:   7    -0.621700123591E+02   -0.31593E-03   -0.46072E-05  8456   0.125E-01    0.256E-03
DAV:   8    -0.621700102744E+02    0.20847E-05   -0.24813E-06  4936   0.205E-02
   1 F= -.62170010E+02 E0= -.62170010E+02  d E =-.218115E-14
